# Phonons of S1 in DFT: K3CrB2O6

Calculated with VASP (r²SCAN+rVV10) and phonopy.

## The displacements

| Run | Atom | Displacement (Å) | Energy above the undisplaced cell (meV) | Restoring force over displacement (eV/Å²) | Electronic steps |
| --- | --- | --- | --- | --- | --- |
| 1 | B 1 | −0.0004 −0.0163 −0.0116 | 10.25 | 51.507 | 20 |
| 2 | B 1 | −0.0004 0.0163 −0.0116 | 5.69 | 29.799 | 20 |
| 3 | B 1 | 0.0165 0.0000 −0.0113 | 4.78 | 23.913 | 22 |
| 4 | B 7 | −0.0004 −0.0163 −0.0116 | 9.92 | 50.400 | 20 |
| 5 | B 7 | −0.0004 0.0163 −0.0116 | 5.36 | 29.273 | 20 |
| 6 | B 7 | 0.0165 0.0000 −0.0113 | 7.65 | 40.596 | 20 |
| 7 | O 13 | −0.0004 −0.0163 −0.0116 | 2.98 | 19.128 | 20 |
| 8 | O 13 | −0.0004 0.0163 −0.0116 | 3.56 | 19.020 | 20 |
| 9 | O 13 | 0.0165 0.0000 −0.0113 | 2.16 | 12.611 | 20 |
| 10 | O 16 | −0.0004 −0.0163 −0.0116 | 1.86 | 9.321 | 20 |
| 11 | O 16 | −0.0004 0.0163 −0.0116 | 4.08 | 19.949 | 20 |
| 12 | O 16 | 0.0165 0.0000 −0.0113 | 1.58 | 10.232 | 20 |
| 13 | O 19 | −0.0004 −0.0163 −0.0116 | 7.85 | 43.822 | 20 |
| 14 | O 19 | −0.0004 0.0163 −0.0116 | 2.65 | 14.782 | 20 |
| 15 | O 19 | 0.0165 0.0000 −0.0113 | 1.68 | 10.376 | 20 |
| 16 | O 31 | −0.0004 −0.0163 −0.0116 | 2.76 | 14.342 | 20 |
| 17 | O 31 | −0.0004 0.0163 −0.0116 | 3.11 | 17.393 | 20 |
| 18 | O 31 | 0.0165 0.0000 −0.0113 | 6.09 | 32.320 | 20 |
| 19 | O 34 | −0.0004 −0.0163 −0.0116 | 1.64 | 8.857 | 20 |
| 20 | O 34 | −0.0004 0.0163 −0.0116 | 4.25 | 22.577 | 20 |
| 21 | O 34 | 0.0165 0.0000 −0.0113 | 6.14 | 30.635 | 20 |
| 22 | O 37 | −0.0004 −0.0163 −0.0116 | 7.74 | 41.465 | 20 |
| 23 | O 37 | −0.0004 0.0163 −0.0116 | 2.85 | 15.206 | 20 |
| 24 | O 37 | 0.0165 0.0000 −0.0113 | 0.94 | 6.575 | 20 |
| 25 | K 49 | −0.0004 −0.0163 −0.0116 | 0.43 | 3.810 | 20 |
| 26 | K 49 | −0.0004 0.0163 −0.0116 | 0.50 | 4.247 | 20 |
| 27 | K 49 | 0.0165 0.0000 −0.0113 | 0.36 | 3.714 | 20 |
| 28 | K 52 | −0.0004 −0.0163 −0.0116 | 0.43 | 3.813 | 22 |
| 29 | K 52 | −0.0004 0.0163 −0.0116 | 0.68 | 4.662 | 20 |
| 30 | K 52 | 0.0165 0.0000 −0.0113 | 0.38 | 3.311 | 20 |
| 31 | K 58 | −0.0004 −0.0163 −0.0116 | 0.21 | 3.345 | 20 |
| 32 | K 58 | −0.0004 0.0163 −0.0116 | 0.07 | 2.793 | 20 |
| 33 | K 58 | 0.0165 0.0000 −0.0113 | 0.19 | 3.296 | 20 |
| 34 | Cr 67 | −0.0004 −0.0163 −0.0116 | 4.64 | 24.644 | 20 |
| 35 | Cr 67 | −0.0004 0.0163 −0.0116 | 4.62 | 25.227 | 40 |
| 36 | Cr 67 | 0.0165 0.0000 −0.0113 | 3.74 | 20.140 | 20 |
| 37 | B 1 | 0.0004 0.0163 0.0116 | 10.30 | 54.529 | 20 |
| 38 | B 1 | 0.0004 −0.0163 0.0116 | 5.75 | 30.585 | 20 |
| 39 | B 1 | −0.0165 0.0000 0.0113 | 4.07 | 23.503 | 20 |
| 40 | B 7 | 0.0004 0.0163 0.0116 | 10.05 | 52.754 | 20 |
| 41 | B 7 | 0.0004 −0.0163 0.0116 | 5.68 | 29.109 | 20 |
| 42 | B 7 | −0.0165 0.0000 0.0113 | 7.80 | 39.897 | 20 |
| 43 | O 13 | 0.0004 0.0163 0.0116 | 3.86 | 18.277 | 20 |
| 44 | O 13 | 0.0004 −0.0163 0.0116 | 3.35 | 18.727 | 20 |
| 45 | O 13 | −0.0165 0.0000 0.0113 | 2.23 | 12.576 | 20 |
| 46 | O 16 | 0.0004 0.0163 0.0116 | 1.22 | 9.278 | 20 |
| 47 | O 16 | 0.0004 −0.0163 0.0116 | 3.39 | 20.593 | 20 |
| 48 | O 16 | −0.0165 0.0000 0.0113 | 1.88 | 10.264 | 20 |
| 49 | O 19 | 0.0004 0.0163 0.0116 | 8.24 | 39.848 | 20 |
| 50 | O 19 | 0.0004 −0.0163 0.0116 | 2.65 | 14.914 | 20 |
| 51 | O 19 | −0.0165 0.0000 0.0113 | 1.94 | 10.910 | 20 |
| 52 | O 31 | 0.0004 0.0163 0.0116 | 2.33 | 14.305 | 20 |
| 53 | O 31 | 0.0004 −0.0163 0.0116 | 3.07 | 16.656 | 20 |
| 54 | O 31 | −0.0165 0.0000 0.0113 | 5.79 | 30.263 | 20 |
| 55 | O 34 | 0.0004 0.0163 0.0116 | 1.29 | 8.999 | 20 |
| 56 | O 34 | 0.0004 −0.0163 0.0116 | 4.37 | 23.774 | 22 |
| 57 | O 34 | −0.0165 0.0000 0.0113 | 5.99 | 33.251 | 20 |
| 58 | O 37 | 0.0004 0.0163 0.0116 | 7.51 | 37.948 | 20 |
| 59 | O 37 | 0.0004 −0.0163 0.0116 | 2.61 | 15.297 | 20 |
| 60 | O 37 | −0.0165 0.0000 0.0113 | 1.04 | 6.554 | 20 |
| 61 | K 49 | 0.0004 0.0163 0.0116 | 0.48 | 3.923 | 22 |
| 62 | K 49 | 0.0004 −0.0163 0.0116 | 0.56 | 4.296 | 20 |
| 63 | K 49 | −0.0165 0.0000 0.0113 | 0.48 | 3.748 | 20 |
| 64 | K 52 | 0.0004 0.0163 0.0116 | 0.46 | 3.870 | 20 |
| 65 | K 52 | 0.0004 −0.0163 0.0116 | 0.53 | 4.605 | 22 |
| 66 | K 52 | −0.0165 0.0000 0.0113 | 0.30 | 3.305 | 20 |
| 67 | K 58 | 0.0004 0.0163 0.0116 | 0.49 | 3.387 | 20 |
| 68 | K 58 | 0.0004 −0.0163 0.0116 | 0.38 | 2.707 | 20 |
| 69 | K 58 | −0.0165 0.0000 0.0113 | 0.47 | 3.290 | 20 |
| 70 | Cr 67 | 0.0004 0.0163 0.0116 | 4.64 | 25.142 | 20 |
| 71 | Cr 67 | 0.0004 −0.0163 0.0116 | 5.05 | 26.176 | 40 |
| 72 | Cr 67 | −0.0165 0.0000 0.0113 | 3.67 | 20.060 | 22 |

## The run that the report quotes

```
DAV:  14    -0.713257148610E+03   -0.42328E-02   -0.13517E-02  2384   0.505E-01    0.944E-01
DAV:  15    -0.713268149846E+03   -0.11001E-01   -0.23111E-02  2160   0.607E-01    0.139E-01
DAV:  16    -0.713268300905E+03   -0.15106E-03   -0.24872E-03  2528   0.301E-01    0.106E-01
DAV:  17    -0.713268422241E+03   -0.12134E-03   -0.44573E-04  2560   0.102E-01    0.753E-02
DAV:  18    -0.713268474309E+03   -0.52068E-04   -0.13805E-04  2328   0.567E-02    0.314E-02
DAV:  19    -0.713268520118E+03   -0.45808E-04   -0.77481E-05  2224   0.377E-02    0.170E-02
DAV:  20    -0.713268519430E+03    0.68753E-06   -0.53911E-06  1176   0.199E-02
   1 F= -.71326852E+03 E0= -.71326852E+03  d E =-.842825E-18  mag=    18.0000
```

```
  FREE ENERGIE OF THE ION-ELECTRON SYSTEM (eV)
  ---------------------------------------------------
  free  energy   TOTEN  =      -713.26851943 eV

  energy  without entropy=     -713.26851943  energy(sigma->0) =     -713.26851943
 POSITION                                       TOTAL-FORCE (eV/Angst)
 -----------------------------------------------------------------------------------
      7.43373     -0.27255    -14.53116        -0.080077     -0.934601     -0.549701
      4.62458     -0.28885     -8.44805        -0.013120      0.005026      0.010738
      1.81587     -0.28885     -2.35335        -0.011682      0.005148      0.011077
      3.22022      0.28885     -5.40070        -0.010094     -0.007360      0.012478
     -0.05788      0.28885    -11.50335        -0.017511     -0.023801      0.014991
      6.02892      0.28885    -11.49540        -0.020210     -0.019232      0.022515
      3.78222     -4.17704    -11.97928         0.005569      0.008173     -0.005327
      0.97351     -4.17704     -5.88458         0.004938      0.010134     -0.005348
      6.82562      4.40173    -11.97530         0.009404      0.033962      0.006431
      5.42127     -4.40173     -8.92795         0.001316      0.005153     -0.008694
      2.37787      4.17704     -8.93193         0.007501     -0.006189     -0.005822
      8.46467      4.17704     -8.92397        -0.000038      0.004635     -0.006319
      4.19501      1.26141     -5.16517        -0.012075     -0.016472     -0.018919
      0.91691      1.26141    -11.26782        -0.006361     -0.010548     -0.014283
      7.00371      1.26141    -11.25986        -0.004881     -0.016629     -0.034916
      5.07532      0.72466    -12.40987         0.040798      0.002693      0.022012
      2.26662      0.72466     -6.31517         0.023220      0.000075      0.026894
      8.35342      0.72466     -6.30722         0.028255      0.002764      0.025019
      1.66764     -7.63158     -7.89439        -0.005554     -0.015258     -0.019846
      7.51975      0.94719    -13.98511         0.025066      0.497744      0.232307
      4.71104      0.94719     -7.89041        -0.006720     -0.015213     -0.020957
      0.02859     -0.94719    -10.94571         0.003355      0.024188     -0.032796
      6.11539     -0.94719    -10.93776        -0.005341      0.026205     -0.023579
      3.30669     -0.94719     -4.84306        -0.009087      0.015371     -0.021099
      3.67097     -0.72466     -9.36252         0.029080      0.003674      0.027802
      0.86226     -0.72466     -3.26782         0.026518      0.002222      0.027463
      6.47967     -0.72466    -15.45722         0.166621      0.144832      0.217288
      8.40807     -1.26141    -14.30721        -0.095658      0.189451      0.023485
      5.59936     -1.26141     -8.21251        -0.010064      0.016289     -0.021537
      2.55596      7.31736     -8.21649        -0.011388      0.019080     -0.017758
      4.25640     -3.68158     -8.72204         0.009104      0.002710      0.008306
      1.21300      4.89719     -8.72601         0.000237      0.004121      0.008825
      7.29980      4.89719     -8.71806         0.003540     -0.007603      0.009471
      0.21459     -3.73079     -9.78202         0.000267     -0.009067      0.007561
      6.30139     -3.73079     -9.77407        -0.007756     -0.000266      0.012633
      3.25799      4.84798     -9.77805        -0.010922      0.001812      0.008715
      4.02879     -2.92365    -11.50472         0.003471     -0.006900      0.001551
      1.22008     -2.92365     -5.41002         0.002889     -0.007748      0.002289
      7.07219      5.65512    -11.50074        -0.005268     -0.029817     -0.017686
      5.66783     -5.65512     -8.45340         0.014219     -0.006465      0.007913
      2.62443      2.92365     -8.45737        -0.000448      0.005659     -0.000630
      8.71123      2.92365     -8.44942         0.004633     -0.002014      0.001572
      1.85363     -4.84798     -6.73070        -0.006933     -0.004707      0.010264
      7.70574      3.73079    -12.82142        -0.010123     -0.021529      0.000590
      4.89703      3.73079     -6.72672        -0.009773     -0.006313      0.010258
      2.85205      3.68158     -5.67469         0.002487     -0.008346      0.007911
     -0.19135     -4.89719     -5.67866         0.003299     -0.008417      0.012437
      5.66075      3.68158    -11.76939         0.006092     -0.027995     -0.003336
      2.49907     -5.48751     -9.22185        -0.000662      0.002054     -0.001109
      8.35117      3.09127    -15.31257         0.007812      0.011419     -0.010567
      5.54247      3.09127     -9.21787         0.003504      0.004897      0.001948
      4.23960      0.60527    -14.87926        -0.004432     -0.009973     -0.004158
      1.43090      0.60527     -8.78457         0.008495     -0.009602     -0.002638
      7.51770      0.60527     -8.77661         0.001232     -0.002011      0.006240
      2.83525     -0.60527    -11.83191        -0.004006      0.001391      0.001760
      0.02655     -0.60527     -5.73722         0.008826     -0.008391      0.008652
      6.11335     -0.60527     -5.72926         0.004459      0.000849      0.012001
      6.33771     -6.12809    -11.26912        -0.001292     -0.001984     -0.017774
      3.29431      2.45068    -11.27310        -0.004201      0.000996     -0.012310
      0.48561      2.45068     -5.17840         0.004343      0.004994     -0.006144
      6.94681     -3.09127    -12.26522         0.004126     -0.000413     -0.009955
      4.13811     -3.09127     -6.17052         0.000916      0.001263     -0.000245
      1.09471      5.48751     -6.17450         0.001586      0.001596      0.002416
      1.88996     -2.45068     -8.22575        -0.007575      0.000440     -0.014155
      7.97676     -2.45068     -8.21780         0.000439      0.002539     -0.011541
      4.93336      6.12809     -8.22178         0.008273      0.003529     -0.016964
      0.52066     -6.36654     -6.81223        -0.009296      0.004647     -0.007365
      6.37276      2.21223    -12.90295        -0.033412      0.068524      0.044269
      3.56406      2.21223     -6.80825        -0.000091      0.007809      0.000222
      4.96841     -2.21223     -9.85560        -0.010289     -0.006306     -0.003905
      2.15971     -2.21223     -3.76090         0.001739     -0.003296     -0.000540
      7.77711     -2.21223    -15.95029        -0.031290      0.106397      0.079622
 -----------------------------------------------------------------------------------
    total drift:                                0.003392      0.000102      0.003044
```

## Frequencies at the wave vectors that the supercell holds, in THz

(−0.333, −0.333, 0.333): 1.85 2.09 2.43 2.44 2.72 3.12 3.15 3.26 3.56 3.58 3.86 3.95 4.14 4.22 4.35 4.46 4.83 4.85 5.14 5.21 5.47 5.64 5.73 5.98 6.10 6.10 6.45 6.61 7.22 7.28 7.84 7.93 8.51 8.66 8.89 9.36 9.57 10.04 10.24 10.41 10.85 11.38 11.54 11.81 12.46 12.60 12.91 13.24 16.82 16.82 16.91 16.95 19.54 19.79 20.34 20.57 22.05 22.40 22.53 22.85 27.32 27.40 27.49 27.54 34.38 34.78 35.08 35.87 38.75 38.75 39.64 40.88
